# Local structure and the atoms' vibrations: Cs7K6Rb7Tl7N9, polymorph F1

The nominal charges in Cs7K6Rb7Tl7N9 are Cs +1, K +1, Rb +1, Tl +1 and N -3.

Local structure and the atoms' vibrations of polymorph F1: near contacts, from the learned potential's harmonic phonons
Polymorph F1 is an ensemble of orderings, and the values are those of ordering F1-950 (P1, 36 atoms) alone. It stands for 7% of the weight at 300 K, which is its own and that of any other orderings that weren't calculated and are assigned to it. It is periodic, so disorder among the sites isn't included.
| Pair | Contacts in the primitive cell | Mean length (Å) | Static variance (Å²) | Thermal σ² at 20 K (Å²) | At 300 K | Range of lengths (Å) | Range of σ² at 300 K |
| --- | --- | --- | --- | --- | --- | --- | --- |
| N–N | 5 | 1.179 | 0.0000 | 0.0013 | 0.0013 | 1.174 to 1.183 | 0.0013 to 0.0014 |
| K–N from 2.75 Å | 8 | 2.906 | 0.0100 | 0.0100 | 0.0422 | 2.748 to 3.063 | 0.0178 to 0.1021 |
| K–N from 3.41 Å | 2 | 3.414 | 0.0000 | 0.0168 | 0.1283 | 3.413 to 3.416 | 0.0401 to 0.2165 |
| Rb–N | 6 | 3.043 | 0.0193 | 0.0106 | 0.0607 | 2.850 to 3.243 | 0.0153 to 0.1907 |
| Cs–N | 29 | 3.362 | 0.0520 | 0.0116 | 0.0693 | 3.038 to 3.805 | 0.0203 to 0.2259 |
| Cs–K | 2 | 3.732 | 0.0000 | 0.0065 | 0.0355 | 3.731 to 3.732 | 0.0353 to 0.0357 |
| K–Tl from 3.52 Å | 13 | 3.666 | 0.0077 | 0.0065 | 0.0396 | 3.521 to 3.835 | 0.0280 to 0.0527 |
| K–Tl from 4.04 Å | 2 | 4.048 | 0.0000 | 0.0094 | 0.0777 | 4.045 to 4.051 | 0.0729 to 0.0824 |
| Rb–Tl | 12 | 3.841 | 0.0196 | 0.0053 | 0.0419 | 3.682 to 4.180 | 0.0321 to 0.0614 |
| Cs–Tl from 3.77 Å | 13 | 3.958 | 0.0201 | 0.0048 | 0.0423 | 3.765 to 4.203 | 0.0281 to 0.0576 |
| Cs–Tl from 4.48 Å | 1 | 4.478 | 0.0000 | 0.0115 | 0.1400 | 4.478 to 4.478 | 0.1400 to 0.1400 |
| Cs–Tl from 4.71 Å | 1 | 4.711 | 0.0000 | 0.0058 | 0.0557 | 4.711 to 4.711 | 0.0557 to 0.0557 |
| Cs–Tl from 5.05 Å | 1 | 5.050 | 0.0000 | 0.0072 | 0.0777 | 5.050 to 5.050 | 0.0777 to 0.0777 |
| Tl–Tl | 16 | 3.192 | 0.0044 | 0.0025 | 0.0166 | 3.081 to 3.348 | 0.0124 to 0.0222 |

The atoms' vibrations in F1, where β is the reduced partition function ratio for a nominal isotope one unit heavier than the element's mean mass
| Element | Kinetic energy at 300 K (meV) | Mean force constant (N/m) | 1000 ln β per mass unit at 300 K | At 600 K |
| --- | --- | --- | --- | --- |
| N | 65.14 | 521 | 67.95 | 24.03 |
| Cs | 38.96 | 19 | 0.05 | 0.01 |
| Tl | 39.05 | 45 | 0.05 | 0.01 |
| Rb | 38.98 | 14 | 0.09 | 0.02 |
| K | 39.34 | 17 | 0.54 | 0.14 |

Limits and warnings
The motion is harmonic, so the peaks are symmetric. These values have no error bar of their own.
For these phonons DFT's structure of F1 was relaxed afresh in the learned potential, which changed it by −2.2% in volume and up to 0.52 Å in an atom's place. The phonons are those of the result, which can differ from the search's structure too.
In F1 66% of the rms force at 100 K isn't harmonic, so its values at that temperature and above are rough.
No separate long-range electric term is added to the phonons, so the splitting of longitudinal from transverse optical modes is missing at Γ and rough near it.
The list of Cs–K contacts stops at a gap after 3.732 Å. The next, at 4.158 Å, is still a close one, so the count doesn't give the coordination number.

Wall time and hardware
The phonons, the pair distributions and the neutron spectra together, in the learned potential, for F1 (36 atoms in the cell): 27 s on one H100 and 20 CPU cores, both shared with up to five other calculations.
